# A search for the first reaction for S1: Ba5Eu2Se4O16

Its self-consistent runs, the preliminary ones and those for corrections included. Energies and band edges depend on the program, functional, cutoff and k-points
| Program | Functional | Cutoff (eV) | Cell | Å³/atom | k-points | Energy (eV) | Pressure (GPa) | Largest force (eV/Å) |
| --- | --- | --- | --- | --- | --- | --- | --- | --- |
| VASP | r2scan+rvv10 (spin) | 500 | Ba2Eu4O8 | 16.607 | 11 | −300.25066 |  | 0.0608 |
| VASP | r2scan+rvv10 (spin) | 600 | Ba2Eu4O8 | 16.447 | 14 | −300.28848 | 0.026 | 0.0097 |
| VASP | r2scan+rvv10 (spin) | 500 | Ba2Eu4O8 | 16.447 | 23 | −300.20024 |  | 0.0220 |
| VASP | r2scan+rvv10 (spin) | 500 | Ba2Eu4O8 | 16.447 | 23 | −300.26245 |  | 0.0111 |
| VASP | r2scan+rvv10 (spin) | 500 | Ba2Eu4O8 | 16.447 | 23 | −300.26188 |  | 0.0174 |
| VASP | r2scan+rvv10 (spin) | 500 | Ba4Eu8O16 | 16.447 | 21 | −600.43251 |  | 0.0296 |
| VASP | r2scan+rvv10 (spin) | 500 | Ba2Eu4O8 | 16.447 | 28 | −300.26247 |  | 0.0108 |
| VASP | r2scan+rvv10 (spin) | 600 | Ba2Eu4O8 | 16.447 | 50 | −300.28732 | 0.038 | 0.0187 |
| VASP | r2scan+rvv10 (spin) | 500 | Ba2Se2O6 | 17.486 | 12 | −138.80840 |  | 0.0664 |
| VASP | r2scan+rvv10 | 600 | Ba2Se2O6 | 17.115 | 11 | −138.82769 | 0.032 | 0.0085 |
| VASP | r2scan+rvv10 | 600 | Ba2Se2O6 | 17.115 | 42 | −138.82789 | 0.005 | 0.0079 |
| VASP | r2scan+rvv10 | 600 | C1O2 | 650.000 | 1 | −25.19194 | −0.000 | 0.0065 |
| VASP | r2scan+rvv10 | 600 | C1O2 | 650.000 | 1 | −25.19194 | −0.000 | 0.0066 |
| VASP | r2scan+rvv10 (spin) | 500 | C4O8 | 17.268 | 4 | −101.83379 |  | 0.3835 |
| VASP | r2scan+rvv10 | 600 | C4O8 | 13.412 | 4 | −102.13508 | −0.073 | 0.0234 |
| VASP | r2scan+rvv10 | 600 | C4O8 | 13.446 | 4 | −102.13466 | −0.009 | 0.0006 |
| VASP | r2scan+rvv10 | 600 | C4O8 | 13.446 | 15 | −102.13500 | −0.185 | 0.0004 |
| VASP | r2scan+rvv10 (spin) | 500 | C4O8 | 14.733 | 6 | −102.00402 |  | 0.3249 |
| VASP | r2scan+rvv10 | 600 | C4O8 | 13.441 | 4 | −102.13432 | −0.038 | 0.0099 |
| VASP | r2scan+rvv10 | 600 | C4O8 | 13.441 | 15 | −102.13514 | −0.208 | 0.0097 |
| VASP | r2scan+rvv10 (spin) | 500 | C2O4 | 14.759 | 18 | −50.96311 |  | 0.3321 |
| VASP | r2scan+rvv10 | 600 | C2O4 | 13.429 | 15 | −51.01568 | −0.078 | 0.0307 |
| VASP | r2scan+rvv10 | 600 | C2O4 | 13.429 | 60 | −51.01582 | −0.232 | 0.0301 |
| VASP | r2scan+rvv10 (spin) | 500 | Eu16O24 | 16.040 | 3 | −890.37423 |  | 0.0355 |
| VASP | r2scan+rvv10 (spin) | 600 | Eu16O24 | 15.909 | 4 | −890.46411 | 0.055 | 0.0063 |
| VASP | r2scan+rvv10 (spin) | 500 | Eu16O24 | 15.909 | 4 | −890.25140 |  | 0.0352 |
| VASP | r2scan+rvv10 (spin) | 500 | Eu16O24 | 15.909 | 4 | −890.38738 |  | 0.0070 |
| VASP | r2scan+rvv10 (spin) | 500 | Eu16O24 | 15.909 | 8 | −890.13632 |  | 0.0267 |
| VASP | r2scan+rvv10 (spin) | 600 | Eu16O24 | 15.909 | 11 | −890.46225 | 0.140 | 0.0058 |
| VASP | r2scan+rvv10 (spin) | 500 | Ba4C4O12 | 15.212 | 8 | −267.80376 |  | 0.1223 |
| VASP | r2scan+rvv10 | 600 | Ba4C4O12 | 14.936 | 6 | −267.88063 | 0.029 | 0.0149 |
| VASP | r2scan+rvv10 | 600 | Ba4C4O12 | 14.936 | 20 | −267.88133 | −0.065 | 0.0159 |
| VASP | r2scan+rvv10 (spin) | 500 | Eu4C2O10 | 12.877 | 9 | −276.43416 |  | 0.2894 |
| VASP | r2scan+rvv10 (spin) | 600 | Eu4C2O10 | 12.729 | 9 | −276.52242 | 0.077 | 0.0124 |
| VASP | r2scan+rvv10 (spin) | 600 | Eu4C2O10 | 12.729 | 34 | −276.52273 | 0.082 | 0.0117 |
| VASP | r2scan+rvv10 (spin) | 500 | Eu4C2O10 | 12.729 | 18 | −276.41557 |  | 0.0508 |
| VASP | r2scan+rvv10 (spin) | 500 | Eu4C2O10 | 12.729 | 18 | −276.44761 |  | 0.0500 |
| VASP | r2scan+rvv10 (spin) | 500 | Eu4C2O10 | 12.729 | 18 | −276.44654 |  | 0.0484 |
| VASP | r2scan+rvv10 (spin) | 500 | Eu8C4O20 | 12.729 | 12 | −552.86123 |  | 0.0541 |

Further known sources of error: forms, sites, paths or phases that the search missed.
